# A search for the whole electrode reaction for F2-1: K3AgSe2O6

Its self-consistent runs, the preliminary ones and those for corrections included. Energies and band edges depend on the cutoff and k-points, and different programs and functionals share no zero
| Program | Functional | Cutoff (eV) | Cell | Å³/atom | k-points | Energy (eV) | Pressure (GPa) | Largest force (eV/Å) |
| --- | --- | --- | --- | --- | --- | --- | --- | --- |
| VASP | r2scan+rvv10 (spin) | 500 | Ag8Se4 | 20.184 | 10 | −208.00235 |  | 0.0681 |
| VASP | r2scan+rvv10 | 600 | Ag8Se4 | 19.681 | 12 | −208.23296 | 0.037 | 0.0096 |
| VASP | r2scan+rvv10 (spin) | 500 | Ag8Se4 | 19.681 | 24 | −208.08990 |  | 0.0085 |
| VASP | r2scan+rvv10 | 500 | Ag8Se4 | 19.681 | 24 | −208.08989 |  | 0.0120 |
| VASP | r2scan+rvv10 | 600 | Ag8Se4 | 19.681 | 48 | −208.24038 | 0.020 | 0.0089 |
| VASP | r2scan+rvv10 (spin) | 500 | K8Se4O16 | 17.061 | 6 | −258.66438 |  | 0.2420 |
| VASP | r2scan+rvv10 | 600 | K8Se4O16 | 16.405 | 5 | −258.74893 | −0.015 | 0.0121 |
| VASP | r2scan+rvv10 | 600 | K8Se4O16 | 16.405 | 16 | −258.75004 | −0.026 | 0.0114 |
| VASP | r2scan+rvv10 (spin) | 500 | Li16Ag10 | 16.644 | 4 | −255.78472 |  | 0.0268 |
| VASP | r2scan+rvv10 | 600 | Li16Ag10 | 16.288 | 4 | −256.07207 | 0.005 | 0.0150 |
| VASP | r2scan+rvv10 (spin) | 500 | Li16Ag10 | 16.288 | 8 | −255.66946 |  | 0.0608 |
| VASP | r2scan+rvv10 | 500 | Li16Ag10 | 16.288 | 8 | −255.66945 |  | 0.0631 |
| VASP | r2scan+rvv10 | 600 | Li16Ag10 | 16.288 | 10 | −255.95654 | 0.003 | 0.0563 |
| VASP | r2scan+rvv10 (spin) | 500 | Li2O1 | 7.961 | 16 | −19.90133 |  | 0.0000 |
| VASP | r2scan+rvv10 | 600 | Li2O1 | 7.968 | 10 | −19.90801 | 0.002 | 0.0000 |
| VASP | r2scan+rvv10 | 600 | Li2O1 | 7.968 | 35 | −19.90823 | 0.003 | 0.0000 |
| VASP | r2scan+rvv10 (spin) | 500 | K2Li2Se2 | 24.420 | 9 | −61.24470 |  | 0.0220 |
| VASP | r2scan+rvv10 | 600 | K2Li2Se2 | 23.935 | 9 | −61.27092 | 0.011 | 0.0176 |
| VASP | r2scan+rvv10 | 600 | K2Li2Se2 | 23.935 | 24 | −61.27212 | −0.039 | 0.0174 |
| VASP | r2scan+rvv10 (spin) | 500 | K1 | 78.046 | 8 | −8.09404 |  | 0.0000 |
| VASP | r2scan+rvv10 (spin) | 600 | K1 | 74.978 | 16 | −8.14688 | 0.006 | 0.0000 |
| VASP | r2scan+rvv10 (spin) | 600 | K1 | 75.106 | 16 | −8.14689 | 0.002 | 0.0000 |
| VASP | r2scan+rvv10 | 600 | K1 | 74.978 | 56 | −8.15328 | −0.002 | 0.0000 |
